# Local structure and the atoms' vibrations: K12Mg4Zn3Sn5F36, polymorph F1

The nominal charges in K12Mg4Zn3Sn5F36 are K +1, Mg +2, Zn +2, Sn +2 and F -1.

Local structure and the atoms' vibrations of polymorph F1: near contacts, from the learned potential's harmonic phonons
Polymorph F1 is an ensemble of orderings, and the values are those of ordering F1-7 (P1, 60 atoms) alone. It stands for 52% of the weight at 300 K, which is its own and that of any other orderings that weren't calculated and are assigned to it. It is periodic, so disorder among the sites isn't included.
| Pair | Contacts in the primitive cell | Mean length (Å) | Static variance (Å²) | Thermal σ² at 20 K (Å²) | At 300 K | Range of lengths (Å) | Range of σ² at 300 K |
| --- | --- | --- | --- | --- | --- | --- | --- |
| Mg–F | 24 | 1.984 | 0.0013 | 0.0039 | 0.0059 | 1.933 to 2.086 | 0.0045 to 0.0091 |
| K–F | 117 | 2.804 | 0.0157 | 0.0085 | 0.0296 | 2.512 to 3.143 | 0.0104 to 0.1182 |
| Zn–F | 18 | 2.027 | 0.0043 | 0.0034 | 0.0066 | 1.958 to 2.265 | 0.0044 to 0.0269 |
| Sn–F | 21 | 2.181 | 0.0296 | 0.0038 | 0.0123 | 2.002 to 2.639 | 0.0027 to 0.0626 |

The atoms' vibrations in ordering F1-7, where β is the reduced partition function ratio for a nominal isotope one unit heavier than the element's mean mass
| Element | Kinetic energy at 300 K (meV) | Mean force constant (N/m) | 1000 ln β per mass unit at 300 K | At 600 K |
| --- | --- | --- | --- | --- |
| F | 44.64 | 93 | 11.33 | 2.95 |
| Mg | 48.73 | 205 | 15.21 | 3.99 |
| K | 40.29 | 48 | 1.46 | 0.37 |
| Zn | 42.44 | 197 | 2.13 | 0.55 |
| Sn | 40.92 | 211 | 0.69 | 0.18 |

Limits and warnings
The motion is harmonic, so the peaks are symmetric. These values have no error bar of their own.
In ordering F1-7 44% of the rms force at 300 K isn't harmonic, so its values at that temperature and above are rough.
In ordering F1-1 67% of the rms force at 600 K isn't harmonic, so its values at that temperature and above are rough.
For K in ordering F1-1 46% of the rms force isn't harmonic at 300 K, so that element's motion is rough from there.
In ordering F1-2 42% of the rms force at 300 K isn't harmonic, so its values at that temperature and above are rough.
In ordering F1-10 45% of the rms force at 300 K isn't harmonic, so its values at that temperature and above are rough.
No separate long-range electric term is added to the phonons, so the splitting of longitudinal from transverse optical modes is missing at Γ and rough near it.

Wall time and hardware
The phonons, the pair distributions and the neutron spectra together, in the learned potential, for ordering F1-7 (60 atoms in the cell): 138 s on one H100 and 20 CPU cores, both shared with up to five other calculations.
The phonons, the pair distributions and the neutron spectra together, in the learned potential, for ordering F1-1 (60 atoms in the cell): 138 s on one H100 and 20 CPU cores, both shared with up to five other calculations.
The phonons, the pair distributions and the neutron spectra together, in the learned potential, for ordering F1-2 (60 atoms in the cell): 144 s on one H100 and 20 CPU cores, both shared with up to five other calculations.
The phonons, the pair distributions and the neutron spectra together, in the learned potential, for ordering F1-10 (60 atoms in the cell): 148 s on one H100 and 20 CPU cores, both shared with up to five other calculations.
